# Inelastic neutron scattering: CeV3SbF20, polymorph S9

The nominal charges in CeV3SbF20 are Ce +3, V +4, Sb +5 and F -1.

Inelastic neutron scattering of polymorph S9: peaks of a powder's coherent one-phonon spectrum at 20 K, from the learned potential's phonons, averaged over Q from 2 to 10 1/Å
A peak is a bin, 1.29 meV wide, that stands over three combined standard errors above the dip between it and any higher one. The search starts after the first bin that lies wholly above 0.1 THz, and at most the ten highest are listed.
| Energy (meV) | THz | S (fm² per meV and atom) | Standard error of S over ten batches of directions |
| --- | --- | --- | --- |
| 4.5 | 1.09 | 0.2124 | ±0.0041 |
| 7.1 | 1.72 | 0.2239 | ±0.0040 |
| 9.7 | 2.34 | 0.1828 | ±0.0022 |
| 20.0 | 4.84 | 0.0977 | ±0.0010 |
| 25.2 | 6.08 | 0.0783 | ±0.0009 |
| 27.7 | 6.71 | 0.0687 | ±0.0007 |
| 31.6 | 7.64 | 0.0549 | ±0.0007 |
| 34.2 | 8.27 | 0.0564 | ±0.0008 |
| 39.4 | 9.52 | 0.0457 | ±0.0005 |
| 41.9 | 10.14 | 0.0257 | ±0.0005 |

Limits and warnings
The bars cover the sampling alone. Incoherent scattering, absorption, scattering by several phonons and the modes' widths are left out, as is which Q and E an instrument can reach.
In S9 50% of the rms force at 600 K isn't harmonic, so its values at that temperature and above are rough.
For F in S9 42% of the rms force isn't harmonic at 300 K, so that element's motion is rough from there.
No separate long-range electric term is added to the phonons, so the splitting of longitudinal from transverse optical modes is missing at Γ and rough near it.
The potential has no spins, and magnetic scattering is left out.

Wall time and hardware
The phonons, the pair distributions and the neutron spectra together, in the learned potential, for S9 (50 atoms in the cell): 102 s on one H100 and 20 CPU cores, both shared with up to five other calculations.
